# Searches of neighbouring compositions: K4CrIr2O8

DFT here is VASP in r²SCAN+rVV10. “The potential” is a learned interatomic potential.

K2Ir3O6, as DFT relaxed it:
P-1; a 5.503, b 9.492, c 12.147, α 82.2, β 77.1, γ 90.0
K 2i 0.956 0.206 0.751
K 2i 0.535 0.591 0.251
K 2i 0.469 0.003 0.751
K 2i 0.929 0.292 0.251
Ir 2i 0.752 0.918 0.496
Ir 1a 0.000 0.000 0.000
Ir 2i 0.995 0.664 0.009
Ir 2i 0.744 0.248 0.511
Ir 2i 0.753 0.584 0.496
Ir 1e 0.500 0.500 0.000
Ir 2i 0.503 0.168 0.994
O 2i 0.876 0.061 0.585
O 2i 0.296 0.319 0.070
O 2i 0.200 0.841 0.927
O 2i 0.620 0.103 0.426
O 2i 0.293 0.648 0.086
O 2i 0.707 0.009 0.921
O 2i 0.115 0.262 0.432
O 2i 0.370 0.234 0.591
O 2i 0.213 0.178 0.912
O 2i 0.620 0.423 0.426
O 2i 0.876 0.409 0.585
O 2i 0.795 0.478 0.080
K has 6 O at 2.61–2.87 Å; Ir has 6 O at 2.02–2.09 Å.

The relaxation of K2Ir3O6 on the coarser k-mesh, printed by the script:
step   energy/eV  volume/Å³  force/(eV/Å)  pressure/GPa  cycles
   1  -883.82613    609.806        0.2212         0.575      24
   2  -883.90808    612.742        0.0601         0.004      11
   3  -883.91358    612.351        0.0154         0.041      12

VASP's OSZICAR for K2Ir3O6, on the final 6×4×3 k-mesh:
       N       E                     dE             d eps       ncg     rms          rms(c)
DAV:   1     0.830608739796E+04    0.83061E+04   -0.22790E+05 44520   0.181E+03
DAV:   2     0.623325989095E+02   -0.82438E+04   -0.79689E+04 58024   0.915E+02
DAV:   3    -0.103689191103E+04   -0.10992E+04   -0.10368E+04 70832   0.350E+02
DAV:   4    -0.113281152331E+04   -0.95920E+02   -0.87321E+02 73568   0.103E+02
DAV:   5    -0.114220332851E+04   -0.93918E+01   -0.83899E+01 75632   0.278E+01
DAV:   6    -0.114363070409E+04   -0.14274E+01   -0.12458E+01 73992   0.874E+00    0.219E+02
DAV:   7    -0.867947526934E+03    0.27568E+03   -0.13820E+02 58280   0.283E+01    0.143E+02
DAV:   8    -0.883760890197E+03   -0.15813E+02   -0.10034E+02 71288   0.292E+01    0.110E+02
DAV:   9    -0.885388535983E+03   -0.16276E+01   -0.73999E+00 68744   0.865E+00    0.928E+01
DAV:  10    -0.884147713433E+03    0.12408E+01   -0.11910E+01 62912   0.110E+01    0.431E+01
DAV:  11    -0.882365813771E+03    0.17819E+01   -0.54835E+00 66416   0.742E+00    0.176E+01
DAV:  12    -0.883483915327E+03   -0.11181E+01   -0.18986E+00 62560   0.417E+00    0.966E+00
DAV:  13    -0.883840840244E+03   -0.35692E+00   -0.35918E-01 66296   0.186E+00    0.629E+00
DAV:  14    -0.883935158934E+03   -0.94319E-01   -0.16282E-01 65856   0.121E+00    0.380E+00
DAV:  15    -0.883957582886E+03   -0.22424E-01   -0.79709E-02 65192   0.847E-01    0.206E+00
DAV:  16    -0.883957060267E+03    0.52262E-03   -0.22732E-02 65928   0.530E-01    0.130E+00
DAV:  17    -0.883958959278E+03   -0.18990E-02   -0.56870E-03 65016   0.254E-01    0.639E-01
DAV:  18    -0.883959795391E+03   -0.83611E-03   -0.17795E-03 58776   0.130E-01    0.310E-01
DAV:  19    -0.883959914797E+03   -0.11941E-03   -0.41885E-04 65136   0.687E-02    0.128E-01
DAV:  20    -0.883960002870E+03   -0.88073E-04   -0.14899E-04 56040   0.403E-02    0.673E-02
DAV:  21    -0.883960025648E+03   -0.22778E-04   -0.25336E-05 35208   0.222E-02    0.367E-02
DAV:  22    -0.883960040737E+03   -0.15089E-04   -0.13886E-05 31080   0.207E-02    0.218E-02
DAV:  23    -0.883960051354E+03   -0.10617E-04   -0.12147E-05 31184   0.157E-02
   1 F= -.88396005E+03 E0= -.88392575E+03  d E =-.685994E-01  mag=    -3.8569

K3Ir4O8, as DFT relaxed it:
P-1; a 6.407, b 11.459, c 12.017, α 74.4, β 82.3, γ 73.8
K 2i 0.113 0.410 0.747
K 2i 0.999 0.127 0.751
K 2i 0.280 0.316 0.248
K 2i 0.603 0.411 0.747
K 2i 0.503 0.118 0.751
K 2i 0.839 0.199 0.247
Ir 2i 0.750 0.000 0.000
Ir 2i 0.877 0.254 0.985
Ir 2i 0.312 0.122 0.505
Ir 1c 0.000 0.500 0.000
Ir 2i 0.063 0.627 0.494
Ir 2i 0.377 0.252 0.989
Ir 2i 0.812 0.122 0.509
Ir 1e 0.500 0.500 0.000
Ir 2i 0.562 0.627 0.495
O 2i 0.098 0.014 0.582
O 2i 0.973 0.773 0.572
O 2i 0.819 0.812 0.092
O 2i 0.447 0.070 0.071
O 2i 0.842 0.527 0.579
O 2i 0.219 0.269 0.589
O 2i 0.075 0.311 0.069
O 2i 0.202 0.552 0.089
O 2i 0.596 0.015 0.580
O 2i 0.467 0.774 0.572
O 2i 0.322 0.812 0.092
O 2i 0.946 0.071 0.073
O 2i 0.342 0.527 0.576
O 2i 0.717 0.269 0.591
O 2i 0.580 0.311 0.069
O 2i 0.702 0.555 0.084
K has 6 O at 2.56–2.99 Å; Ir has 6 O at 2.01–2.10 Å.

The relaxation of K3Ir4O8 on the coarser k-mesh, printed by the script:
step    energy/eV  volume/Å³  force/(eV/Å)  pressure/GPa  cycles
   1  -1192.09837    810.201         0.267         0.539      23
   2  -1192.23698    814.051        0.0577         0.022      12
   3  -1192.23995    813.863        0.0328         0.102      11
   4  -1192.24059    814.796         0.018        -0.117      13
   5  -1192.24078    814.376        0.0103        -0.045      14
   6  -1192.29292    814.376        0.1119        -0.073      23
   7  -1192.29973    814.146        0.0354         0.011      12

VASP's OSZICAR for K3Ir4O8, on the final 6×3×3 k-mesh:
       N       E                     dE             d eps       ncg     rms          rms(c)
DAV:   1     0.118649825789E+05    0.11865E+05   -0.30522E+05 44820   0.181E+03
DAV:   2     0.225555266119E+03   -0.11639E+05   -0.11287E+05 57864   0.914E+02
DAV:   3    -0.138335734802E+04   -0.16089E+04   -0.15103E+04 71484   0.357E+02
DAV:   4    -0.152901915462E+04   -0.14566E+03   -0.13209E+03 74808   0.107E+02
DAV:   5    -0.154312309099E+04   -0.14104E+02   -0.12425E+02 76680   0.286E+01
DAV:   6    -0.154523364277E+04   -0.21106E+01   -0.18261E+01 75360   0.891E+00    0.252E+02
DAV:   7    -0.117099578204E+04    0.37424E+03   -0.19808E+02 60576   0.288E+01    0.166E+02
DAV:   8    -0.119103995244E+04   -0.20044E+02   -0.17819E+02 70116   0.284E+01    0.129E+02
DAV:   9    -0.119504888465E+04   -0.40089E+01   -0.13007E+01 68688   0.938E+00    0.105E+02
DAV:  10    -0.119154182408E+04    0.35071E+01   -0.29461E+01 65508   0.101E+01    0.491E+01
DAV:  11    -0.119027867656E+04    0.12631E+01   -0.16919E+01 68964   0.742E+00    0.174E+01
DAV:  12    -0.119191442852E+04   -0.16358E+01   -0.13929E+00 65568   0.322E+00    0.103E+01
DAV:  13    -0.119226345726E+04   -0.34903E+00   -0.29634E-01 68436   0.172E+00    0.607E+00
DAV:  14    -0.119231912387E+04   -0.55667E-01   -0.25456E-01 64800   0.144E+00    0.310E+00
DAV:  15    -0.119232431452E+04   -0.51907E-02   -0.42922E-02 66996   0.628E-01    0.199E+00
DAV:  16    -0.119232592460E+04   -0.16101E-02   -0.72982E-03 75252   0.251E-01    0.119E+00
DAV:  17    -0.119232863684E+04   -0.27122E-02   -0.48646E-03 58740   0.184E-01    0.456E-01
DAV:  18    -0.119232900573E+04   -0.36889E-03   -0.50751E-04 71076   0.803E-02    0.276E-01
DAV:  19    -0.119232917960E+04   -0.17387E-03   -0.58822E-04 59592   0.712E-02    0.123E-01
DAV:  20    -0.119232922736E+04   -0.47756E-04   -0.17401E-04 55248   0.352E-02    0.563E-02
DAV:  21    -0.119232924761E+04   -0.20256E-04   -0.26082E-05 32820   0.312E-02    0.429E-02
DAV:  22    -0.119232925234E+04   -0.47303E-05   -0.19537E-05 32004   0.159E-02
   1 F= -.11923293E+04 E0= -.11922997E+04  d E =-.590085E-01  mag=    -3.9441

K2Ir3O7, as DFT relaxed it:
Pnma; a 15.926, b 3.160, c 12.108, α 90.0, β 90.0, γ 90.0
K 4c 0.808 0.250 0.439
K 4c 0.930 0.250 0.897
Ir 4c 0.519 0.250 0.109
Ir 4c 0.793 0.250 0.706
Ir 4c 0.874 0.250 0.167
O 4c 0.597 0.250 0.574
O 4c 0.673 0.250 0.757
O 4c 0.678 0.250 0.298
O 4c 0.751 0.250 0.112
O 4c 0.907 0.250 0.641
O 4c 0.981 0.250 0.238
O 4c 0.052 0.250 0.555
K has 8 O at 2.63–3.12 Å; Ir has 6 O at 1.91–2.07 Å.

The relaxation of K2Ir3O7 on the coarser k-mesh, printed by the script:
step   energy/eV  volume/Å³  force/(eV/Å)  pressure/GPa  cycles
   1  -915.07671    614.127        0.5237        -0.202       5
   2  -915.16538    608.883         0.149        -0.029      12
   3  -915.16891    609.387        0.0162         0.011      11

VASP's OSZICAR for K2Ir3O7, on the final 11×3×2 k-mesh:
       N       E                     dE             d eps       ncg     rms          rms(c)
DAV:   1    -0.915154040272E+03   -0.91515E+03   -0.31070E-05 23696   0.272E-02    0.268E-02
DAV:   2    -0.915154036692E+03    0.35803E-05   -0.76304E-06 21240   0.186E-02    0.168E-02
DAV:   3    -0.915154035487E+03    0.12044E-05   -0.36873E-06 22352   0.122E-02    0.751E-03
DAV:   4    -0.915154035944E+03   -0.45634E-06   -0.24013E-06 21544   0.893E-03    0.665E-03
DAV:   5    -0.915154036173E+03   -0.22911E-06   -0.14381E-06 21648   0.674E-03
   1 F= -.91515404E+03 E0= -.91513249E+03  d E =-.430835E-01  mag=    11.5952

K2IrO4, as DFT relaxed it:
C2/m; a 10.920, b 3.146, c 6.565, α 90.0, β 117.2, γ 90.0
K 4i 0.837 0.500 0.319
Ir 2a 0.000 0.000 0.000
O 4i 0.045 0.000 0.304
O 4i 0.375 0.000 0.948
K has 8 O at 2.65–3.15 Å; Ir has 6 O at 1.83–2.01 Å.

The relaxation of K2IrO4 on the coarser k-mesh, printed by the script:
step   energy/eV  volume/Å³  force/(eV/Å)  pressure/GPa  cycles
   1  -101.27918    101.968        0.4935         0.835      24
   2  -101.28114     99.935        0.4532             2      12
   3  -101.30609    100.122        0.0635         0.427      13
   4  -101.30333    100.467         0.162        -0.664      13
   5  -101.30957    100.302         0.026         0.116      14
   6  -101.30966      100.3        0.0024        -0.016      14

VASP's OSZICAR for K2IrO4, on the final 11×7×6 k-mesh:
       N       E                     dE             d eps       ncg     rms          rms(c)
DAV:   1     0.113632913906E+04    0.11363E+04   -0.28914E+04 39920   0.162E+03
DAV:   2     0.371741286112E+02   -0.10992E+04   -0.10566E+04 55946   0.765E+02
DAV:   3    -0.134166983754E+03   -0.17134E+03   -0.16280E+03 66238   0.307E+02
DAV:   4    -0.146060484330E+03   -0.11894E+02   -0.11300E+02 71128   0.908E+01
DAV:   5    -0.146522856017E+03   -0.46237E+00   -0.44821E+00 65512   0.163E+01
DAV:   6    -0.146549468940E+03   -0.26613E-01   -0.26314E-01 71228   0.382E+00    0.765E+01
DAV:   7    -0.102510976178E+03    0.44038E+02   -0.16455E+01 56248   0.275E+01    0.509E+01
DAV:   8    -0.102467569238E+03    0.43407E-01   -0.35247E+01 64498   0.353E+01    0.438E+01
DAV:   9    -0.101873609407E+03    0.59396E+00   -0.19337E+00 57746   0.110E+01    0.419E+01
DAV:  10    -0.101725925369E+03    0.14768E+00   -0.74743E-01 64952   0.647E+00    0.330E+01
DAV:  11    -0.101551034651E+03    0.17489E+00   -0.79740E-01 58421   0.753E+00    0.159E+01
DAV:  12    -0.101300940284E+03    0.25009E+00   -0.10805E+00 63088   0.878E+00    0.356E+00
DAV:  13    -0.101320980986E+03   -0.20041E-01   -0.13183E-01 57256   0.332E+00    0.222E+00
DAV:  14    -0.101317796112E+03    0.31849E-02   -0.19252E-02 65440   0.107E+00    0.163E+00
DAV:  15    -0.101316822839E+03    0.97327E-03   -0.22065E-02 58592   0.113E+00    0.537E-01
DAV:  16    -0.101317582191E+03   -0.75935E-03   -0.32879E-03 62232   0.464E-01    0.515E-01
DAV:  17    -0.101317777631E+03   -0.19544E-03   -0.16024E-03 59320   0.352E-01    0.399E-01
DAV:  18    -0.101317881426E+03   -0.10379E-03   -0.91210E-04 56200   0.208E-01    0.218E-01
DAV:  19    -0.101317926720E+03   -0.45294E-04   -0.85839E-04 63128   0.239E-01    0.227E-01
DAV:  20    -0.101317906515E+03    0.20205E-04   -0.23199E-04 57520   0.111E-01    0.108E-01
DAV:  21    -0.101317917450E+03   -0.10935E-04   -0.10697E-04 61680   0.791E-02    0.429E-02
DAV:  22    -0.101317919192E+03   -0.17426E-05   -0.12891E-05 51120   0.301E-02
   1 F= -.10131792E+03 E0= -.10130989E+03  d E =-.160609E-01  mag=     0.9999

K4IrO4, as DFT relaxed it:
C2/m; a 9.034, b 6.273, c 6.050, α 90.0, β 104.9, γ 90.0
K 4i 0.379 0.000 0.142
K 4i 0.810 0.000 0.411
Ir 2a 0.000 0.000 0.000
O 8j 0.610 0.715 0.201
K has 4 or 6 O at 2.62–2.88 Å; Ir has 4 O at 1.91 Å.

The relaxation of K4IrO4 on the coarser k-mesh, printed by the script:
step   energy/eV  volume/Å³  force/(eV/Å)  pressure/GPa  cycles
   1  -121.17393    167.653        0.1789        -0.046      20
   2  -121.17487    164.319        0.1922         0.694      15
   3  -121.18353    165.654        0.0107         0.056      12

VASP's OSZICAR for K4IrO4, on the final 5×5×4 k-mesh:
       N       E                     dE             d eps       ncg     rms          rms(c)
DAV:   1     0.157942251363E+04    0.15794E+04   -0.34968E+04  7144   0.161E+03
DAV:   2     0.138843698788E+03   -0.14406E+04   -0.13825E+04 10428   0.758E+02
DAV:   3    -0.145618682795E+03   -0.28446E+03   -0.27195E+03 11824   0.369E+02
DAV:   4    -0.171369945347E+03   -0.25751E+02   -0.24278E+02 12512   0.116E+02
DAV:   5    -0.172586623632E+03   -0.12167E+01   -0.11934E+01 12448   0.287E+01
DAV:   6    -0.172648887735E+03   -0.62264E-01   -0.61488E-01 12712   0.540E+00    0.796E+01
DAV:   7    -0.123019821511E+03    0.49629E+02   -0.19387E+01  9994   0.249E+01    0.578E+01
DAV:   8    -0.121783355002E+03    0.12365E+01   -0.21435E+01 12066   0.305E+01    0.456E+01
DAV:   9    -0.121665159206E+03    0.11820E+00   -0.15050E+00 11672   0.895E+00    0.415E+01
DAV:  10    -0.121580510456E+03    0.84649E-01   -0.42965E-01 10872   0.477E+00    0.231E+01
DAV:  11    -0.121160643295E+03    0.41987E+00   -0.10159E+00 10880   0.911E+00    0.422E+00
DAV:  12    -0.121189282372E+03   -0.28639E-01   -0.22637E-01 12248   0.305E+00    0.398E+00
DAV:  13    -0.121181959057E+03    0.73233E-02   -0.17707E-02 11776   0.112E+00    0.109E+00
DAV:  14    -0.121182032365E+03   -0.73308E-04   -0.21073E-03 12024   0.328E-01    0.525E-01
DAV:  15    -0.121182873015E+03   -0.84065E-03   -0.28384E-03  8944   0.350E-01    0.421E-01
DAV:  16    -0.121182936682E+03   -0.63668E-04   -0.27223E-04 12528   0.130E-01    0.159E-01
DAV:  17    -0.121182955568E+03   -0.18885E-04   -0.47628E-05 10232   0.599E-02    0.128E-01
DAV:  18    -0.121183057162E+03   -0.10159E-03   -0.65075E-05  9648   0.502E-02    0.518E-02
DAV:  19    -0.121183083791E+03   -0.26629E-04   -0.32189E-05  9136   0.355E-02    0.141E-02
DAV:  20    -0.121183084976E+03   -0.11844E-05   -0.21740E-06  6464   0.147E-02
   1 F= -.12118308E+03 E0= -.12118308E+03  d E =-.241540E-15  mag=     3.0000

KIrO3, as DFT relaxed it:
Pn-3 (origin choice 1); a 9.412, b 9.412, c 9.412, α 90.0, β 90.0, γ 90.0
K 8e 0.346 0.346 0.346
K 4c 0.250 0.250 0.750
Ir 12g 0.000 0.342 0.500
O 24h 0.996 0.654 0.296
O 12f 0.139 0.500 0.500
K has 6 O at 2.59–2.82 Å; Ir has 6 O at 1.92–1.99 Å.

The relaxation of KIrO3 on the coarser k-mesh, printed by the script:
step    energy/eV  volume/Å³  force/(eV/Å)  pressure/GPa  cycles
   1  -1012.67197    846.789         0.156        -1.797      26
   2  -1012.75835    834.487        0.0653        -0.076      15
   3  -1012.76074    833.892        0.0121         0.038      15

VASP's OSZICAR for KIrO3, on the final 4×4×4 k-mesh:
       N       E                     dE             d eps       ncg     rms          rms(c)
DAV:   1     0.111761730792E+05    0.11176E+05   -0.27173E+05 15990   0.181E+03
DAV:   2     0.457896551987E+03   -0.10718E+05   -0.10438E+05 21330   0.912E+02
DAV:   3    -0.122339961817E+04   -0.16813E+04   -0.15907E+04 25950   0.370E+02
DAV:   4    -0.138392129335E+04   -0.16052E+03   -0.14701E+03 27000   0.117E+02
DAV:   5    -0.139679935752E+04   -0.12878E+02   -0.12136E+02 27220   0.300E+01
DAV:   6    -0.139824968096E+04   -0.14503E+01   -0.13755E+01 27180   0.834E+00    0.245E+02
DAV:   7    -0.101799369282E+04    0.38026E+03   -0.18442E+02 20300   0.290E+01    0.162E+02
DAV:   8    -0.101454400599E+04    0.34497E+01   -0.18647E+02 25960   0.379E+01    0.126E+02
DAV:   9    -0.101724908338E+04   -0.27051E+01   -0.13952E+01 25530   0.102E+01    0.116E+02
DAV:  10    -0.101347366125E+04    0.37754E+01   -0.60340E+00 23780   0.967E+00    0.689E+01
DAV:  11    -0.101255780950E+04    0.91585E+00   -0.59418E+00 24940   0.858E+00    0.133E+01
DAV:  12    -0.101275555123E+04   -0.19774E+00   -0.79259E-01 27870   0.312E+00    0.621E+00
DAV:  13    -0.101276703626E+04   -0.11485E-01   -0.10999E-01 25530   0.129E+00    0.375E+00
DAV:  14    -0.101279467717E+04   -0.27641E-01   -0.79243E-02 22670   0.774E-01    0.329E+00
DAV:  15    -0.101281217567E+04   -0.17498E-01   -0.27770E-02 25720   0.556E-01    0.178E+00
DAV:  16    -0.101282607927E+04   -0.13904E-01   -0.44983E-02 20670   0.600E-01    0.124E+00
DAV:  17    -0.101282934100E+04   -0.32617E-02   -0.63904E-03 25440   0.269E-01    0.602E-01
DAV:  18    -0.101283215216E+04   -0.28112E-02   -0.66685E-03 20140   0.227E-01    0.593E-01
DAV:  19    -0.101283284014E+04   -0.68798E-03   -0.14674E-03 23780   0.124E-01    0.294E-01
DAV:  20    -0.101283368491E+04   -0.84477E-03   -0.86432E-04 21230   0.830E-02    0.217E-01
DAV:  21    -0.101283413681E+04   -0.45189E-03   -0.66302E-04 22680   0.712E-02    0.706E-02
DAV:  22    -0.101283423556E+04   -0.98754E-04   -0.17266E-04 21190   0.392E-02    0.810E-02
DAV:  23    -0.101283424830E+04   -0.12739E-04   -0.15864E-05 12140   0.186E-02
   1 F= -.10128342E+04 E0= -.10127671E+04  d E =-.134245E+00  mag=     0.0142

K2IrO3, as DFT relaxed it:
Fddd (origin choice 1); a 7.057, b 9.486, c 19.392, α 90.0, β 90.0, γ 90.0
K 16g 0.500 0.000 0.578
K 16g 0.500 0.000 0.739
Ir 16g 0.500 0.000 0.915
O 16e 0.325 0.000 0.000
O 32h 0.962 0.782 0.595
K has 6 O at 2.44–2.74 Å; Ir has 6 O at 2.05–2.10 Å.

The relaxation of K2IrO3 on the coarser k-mesh, printed by the script:
step   energy/eV  volume/Å³  force/(eV/Å)  pressure/GPa  cycles
   1  -375.48751    327.867        0.1393        -0.956      19
   2  -375.51496    324.554        0.0199         0.033      12

VASP's OSZICAR for K2IrO3, on the final 4×4×3 k-mesh:
       N       E                     dE             d eps       ncg     rms          rms(c)
DAV:   1     0.515444992021E+04    0.51544E+04   -0.10240E+05  9712   0.185E+03
DAV:   2     0.520206672646E+03   -0.46342E+04   -0.44815E+04 12664   0.922E+02
DAV:   3    -0.398658467545E+03   -0.91887E+03   -0.87207E+03 15344   0.430E+02
DAV:   4    -0.506314042762E+03   -0.10766E+03   -0.10122E+03 16016   0.147E+02
DAV:   5    -0.515707100390E+03   -0.93931E+01   -0.86714E+01 17272   0.455E+01
DAV:   6    -0.516699833813E+03   -0.99273E+00   -0.88399E+00 16312   0.113E+01    0.122E+02
DAV:   7    -0.373969444066E+03    0.14273E+03   -0.10229E+02 13240   0.286E+01    0.785E+01
DAV:   8    -0.375379805274E+03   -0.14104E+01   -0.46873E+01 15672   0.306E+01    0.654E+01
DAV:   9    -0.376213416145E+03   -0.83361E+00   -0.29836E+00 16104   0.790E+00    0.599E+01
DAV:  10    -0.375188567036E+03    0.10248E+01   -0.27251E+00 14192   0.102E+01    0.215E+01
DAV:  11    -0.375398928322E+03   -0.21036E+00   -0.58485E-01 16216   0.380E+00    0.534E+00
DAV:  12    -0.375452503409E+03   -0.53575E-01   -0.26339E-02 16328   0.918E-01    0.239E+00
DAV:  13    -0.375489737116E+03   -0.37234E-01   -0.45058E-02 13568   0.107E+00    0.118E+00
DAV:  14    -0.375492213536E+03   -0.24764E-02   -0.20965E-02 15760   0.592E-01    0.539E-01
DAV:  15    -0.375492674968E+03   -0.46143E-03   -0.16875E-03 17544   0.195E-01    0.256E-01
DAV:  16    -0.375492899804E+03   -0.22484E-03   -0.18590E-04 13632   0.686E-02    0.157E-01
DAV:  17    -0.375492949033E+03   -0.49229E-04   -0.61260E-05 11504   0.387E-02    0.553E-02
DAV:  18    -0.375492959496E+03   -0.10463E-04   -0.29559E-05  9312   0.312E-02    0.277E-02
DAV:  19    -0.375492962339E+03   -0.28434E-05   -0.66783E-06  6824   0.220E-02
   1 F= -.37549296E+03 E0= -.37549258E+03  d E =-.764531E-03  mag=     4.0002

K2CrO4, as DFT relaxed it:
Pnma; a 7.577, b 5.782, c 10.228, α 90.0, β 90.0, γ 90.0
K 4c 0.162 0.750 0.912
K 4c 0.516 0.250 0.804
Cr 4c 0.731 0.750 0.922
O 8d 0.309 0.519 0.650
O 4c 0.702 0.250 0.575
O 4c 0.515 0.750 0.916
K has 9 O at 2.67–3.19 Å; Cr has 4 O at 1.64–1.65 Å.

The relaxation of K2CrO4 on the coarser k-mesh, printed by the script:
step   energy/eV  volume/Å³  force/(eV/Å)  pressure/GPa  cycles
   1  -284.46597    473.901        0.3023        -2.339      12
   2  -284.54894    464.485        0.2957        -1.801      17
   3  -284.64552    448.529        0.0701         -0.17      12
   4  -284.64933    448.115        0.0159        -0.011      13

VASP's OSZICAR for K2CrO4, on the final 4×3×3 k-mesh:
       N       E                     dE             d eps       ncg     rms          rms(c)
DAV:   1    -0.285952288369E+03   -0.28595E+03   -0.59367E+00  6088   0.320E+01    0.967E+00
DAV:   2    -0.288373058251E+03   -0.24208E+01   -0.67119E+00  6424   0.590E+01    0.181E+01
DAV:   3    -0.284628211461E+03    0.37448E+01   -0.26744E+00  6168   0.428E+01    0.144E+00
DAV:   4    -0.284659934700E+03   -0.31723E-01   -0.45587E-01  6856   0.431E+00    0.954E-01
DAV:   5    -0.284658020011E+03    0.19147E-02   -0.27835E-02  6200   0.248E+00    0.475E-01
DAV:   6    -0.284656253498E+03    0.17665E-02   -0.42116E-03  6672   0.114E+00    0.193E-01
DAV:   7    -0.284656356527E+03   -0.10303E-03   -0.67612E-04  6104   0.230E-01    0.175E-01
DAV:   8    -0.284656395118E+03   -0.38592E-04   -0.13729E-04  5248   0.925E-02    0.675E-02
DAV:   9    -0.284656360551E+03    0.34567E-04   -0.17919E-05  3152   0.584E-02    0.592E-02
DAV:  10    -0.284656349255E+03    0.11297E-04   -0.12137E-05  2688   0.489E-02    0.458E-02
DAV:  11    -0.284656341891E+03    0.73636E-05   -0.20205E-05  2920   0.545E-02
   1 F= -.28465634E+03 E0= -.28465634E+03  d E =-.455005E-57

The lowest states of the two searches for K7CrIr5O14, in the potential:
group  atoms  Å³/atom  meV/atom
P1        54    13.39       0.0
P1        54    13.39       1.0
P1        54    13.43       1.6
P1        54    13.43       4.3
P1        54    13.37       7.1
P1        54    13.43       8.0
P1        54    13.31      18.3
P1        54    13.34      18.9
P1        54    13.33      19.0
P1        54    13.34      19.0
P1        54    13.34      19.3
P1        54    13.34      19.3

The lowest of them:
P1; a 7.425, b 7.547, c 14.402, α 104.0, β 93.2, γ 110.8
K 0.732 0.213 0.033
K 0.095 0.642 0.092
K 0.774 0.496 0.248
K 0.460 0.368 0.386
K 0.120 0.929 0.318
K 0.803 0.788 0.469
K 0.552 0.293 0.715
K 0.344 0.144 0.848
K 0.157 0.227 0.530
K 0.482 0.629 0.651
K 0.063 0.379 0.866
K 0.423 0.066 0.177
K 0.411 0.804 0.907
K 0.830 0.054 0.696
Cr 0.754 0.859 0.144
Cr 0.192 0.855 0.630
Ir 0.409 0.432 0.074
Ir 0.096 0.283 0.210
Ir 0.791 0.141 0.350
Ir 0.447 0.715 0.280
Ir 0.133 0.574 0.418
Ir 0.051 0.003 0.000
Ir 0.840 0.431 0.563
Ir 0.952 0.720 0.779
Ir 0.709 0.589 0.938
Ir 0.482 0.001 0.491
O 0.107 0.297 0.067
O 0.343 0.131 0.018
O 0.795 0.143 0.205
O 0.716 0.572 0.081
O 0.087 0.279 0.353
O 0.395 0.418 0.215
O 0.147 0.580 0.273
O 0.049 0.987 0.144
O 0.494 0.010 0.348
O 0.465 0.728 0.138
O 0.749 0.847 0.284
O 0.832 0.433 0.418
O 0.754 0.873 0.007
O 0.429 0.709 0.423
O 0.545 0.294 0.544
O 0.784 0.134 0.494
O 0.179 0.086 0.669
O 0.129 0.569 0.557
O 0.713 0.334 0.887
O 0.903 0.442 0.700
O 0.681 0.644 0.813
O 0.463 0.940 0.618
O 0.997 0.996 0.862
O 0.890 0.722 0.636
O 0.227 0.794 0.744
O 0.429 0.493 0.946
O 0.181 0.865 0.486
O 0.005 0.713 0.925
K has 5 or 6 O at 2.46–2.92 Å; Cr has 4 or 6 O at 1.74–2.05 Å, not counting any longer bonds; Ir has 6 O at 1.89–2.13 Å.

The lowest states of the two searches for K8CrIr6O16, in the potential:
group  atoms  Å³/atom  meV/atom
P1        31    16.25       0.0
P1        62    16.58       4.2
P1        31    17.73       5.7
P1        62    16.99       7.6
P1        62    16.05       8.9
P1        31    16.69       9.6
P1        62    18.42      14.9
P1        62    18.47      15.2
P1        62    18.67      17.9
P1        62    18.55      18.6
P1        62    18.69      19.1
P1        62    18.75      19.4

The lowest of them:
P1; a 6.928, b 8.547, c 8.572, α 84.7, β 86.3, γ 86.7
K 0.038 0.756 0.178
K 0.258 0.114 0.973
K 0.556 0.781 0.167
K 0.728 0.170 0.765
K 0.203 0.410 0.631
K 0.684 0.462 0.427
K 0.248 0.313 0.270
K 0.730 0.755 0.728
Cr 0.503 0.479 0.924
Ir 0.260 0.780 0.488
Ir 0.996 0.008 0.487
Ir 0.980 0.482 0.972
Ir 0.475 0.015 0.496
Ir 0.232 0.816 0.786
Ir 0.735 0.160 0.162
O 0.034 0.973 0.712
O 0.410 0.692 0.920
O 0.033 0.679 0.872
O 0.436 0.963 0.726
O 0.541 0.791 0.475
O 0.252 0.416 0.934
O 0.582 0.463 0.742
O 0.981 0.776 0.484
O 0.931 0.028 0.267
O 0.553 0.284 0.031
O 0.938 0.280 0.065
O 0.515 0.060 0.264
O 0.473 0.224 0.518
O 0.712 0.552 0.022
O 0.295 0.610 0.362
O 0.965 0.222 0.496
K has 4 to 8 O at 2.53–2.99 Å; Cr has 5 O at 1.64–1.90 Å, not counting any longer bonds; Ir has 3 or 4 O at 1.81–2.00 Å; Ir–Ir contacts of 2.57–2.59 Å.

The lowest states of the two searches for K2Ir3O6, in the potential:
group  atoms  Å³/atom  meV/atom
P-1       44    13.86       0.0
Pm        44    13.89       2.9
P-1       22    13.87       4.1
C2/m      11    13.67       4.3
C2/m      11    13.67       4.3
Cmcm      22    13.67       4.3
C2/c      22    13.67       4.3
P-1       22    13.93       4.5
P-1       22    13.92       4.5
P-1       22    13.94       5.7
C2/m      11    13.79       6.1
C2/c      22    13.96       6.8

The lowest of them:
P-1; a 5.469, b 9.419, c 12.251, α 82.4, β 77.2, γ 90.0
K 2i 0.957 0.206 0.751
K 2i 0.532 0.589 0.251
K 2i 0.472 0.002 0.751
K 2i 0.927 0.291 0.251
Ir 2i 0.753 0.917 0.496
Ir 1a 0.000 0.000 0.000
Ir 2i 0.997 0.665 0.008
Ir 2i 0.744 0.248 0.510
Ir 2i 0.753 0.584 0.496
Ir 1e 0.500 0.500 0.000
Ir 2i 0.502 0.168 0.995
O 2i 0.875 0.062 0.585
O 2i 0.294 0.319 0.073
O 2i 0.203 0.842 0.925
O 2i 0.621 0.102 0.424
O 2i 0.293 0.649 0.087
O 2i 0.708 0.010 0.919
O 2i 0.115 0.262 0.429
O 2i 0.369 0.234 0.591
O 2i 0.213 0.178 0.911
O 2i 0.621 0.424 0.424
O 2i 0.875 0.408 0.585
O 2i 0.794 0.479 0.081
K has 6 O at 2.59–2.89 Å; Ir has 6 O at 2.02–2.09 Å.

The lowest states of the two searches for K3Ir4O8, in the potential:
group  atoms  Å³/atom  meV/atom
P-1       60    13.50       0.0
P2/m      15    13.49       1.2
P-1       60    13.52       3.3
C2/m      30    13.52       3.9
C2/m      15    13.53       4.9
C2/m      15    13.53       4.9
C2/m      15    13.48       5.1
C2/m      15    13.48       5.1
C2/m      15    13.47       5.3
P2/m      30    13.51       5.8
P2/m      15    13.38       8.8
C2/m      15    13.38       9.0

The lowest of them:
P-1; a 6.364, b 11.368, c 12.119, α 101.0, β 97.5, γ 106.3
K 2i 0.476 0.589 0.747
K 2i 0.874 0.874 0.751
K 2i 0.406 0.688 0.248
K 2i 0.986 0.588 0.747
K 2i 0.379 0.883 0.751
K 2i 0.963 0.801 0.247
Ir 2i 0.250 0.000 0.000
Ir 2i 0.870 0.746 0.987
Ir 2i 0.565 0.877 0.505
Ir 1e 0.500 0.500 0.000
Ir 2i 0.310 0.373 0.494
Ir 2i 0.372 0.748 0.990
Ir 2i 0.066 0.878 0.508
Ir 1c 0.000 0.500 0.000
Ir 2i 0.811 0.373 0.495
O 2i 0.887 0.986 0.583
O 2i 0.255 0.227 0.574
O 2i 0.369 0.188 0.093
O 2i 0.484 0.931 0.074
O 2i 0.632 0.474 0.581
O 2i 0.513 0.732 0.590
O 2i 0.615 0.690 0.072
O 2i 0.246 0.448 0.090
O 2i 0.389 0.985 0.582
O 2i 0.759 0.226 0.574
O 2i 0.865 0.188 0.093
O 2i 0.984 0.930 0.075
O 2i 0.132 0.474 0.579
O 2i 0.014 0.731 0.591
O 2i 0.111 0.690 0.072
O 2i 0.744 0.445 0.085
K has 6 O at 2.54–3.00 Å; Ir has 6 O at 2.01–2.10 Å.

The lowest states of the two searches for K3IrO4, in the potential:
group   atoms  Å³/atom  meV/atom
I4/mmm      8    17.23       0.0
I4/mmm      8    17.23       0.0
C2/m        8    14.66       6.3
C2/m        8    14.66       6.3
P1         24    15.78      11.7
Immm        8    17.61      12.4
Immm        8    17.61      12.4
Pnnm       16    14.63      12.9
Pnnm       16    14.63      12.9
P-1        64    17.55      15.5
Cmce       16    17.47      17.2
P-1        48    17.64      20.5

The lowest of them:
I4/mmm; a 6.275, b 6.275, c 7.001, α 90.0, β 90.0, γ 90.0
K 4d 0.000 0.500 0.250
K 2b 0.000 0.000 0.500
Ir 2a 0.000 0.000 0.000
O 8h 0.292 0.708 0.500
K has 4 or 8 O at 2.59–2.85 Å; Ir has 4 O at 1.85 Å.

The lowest states of the two searches for KIrO3, in the potential:
group  atoms  Å³/atom  meV/atom
Cmcm      10    12.72       0.0
Cmcm      10    12.72       0.0
Immm      20    12.75       3.4
Cmmm      10    12.78       6.7
Pnma      20    13.77      21.2
Pnma      20    13.77      21.2
P2/m      20    12.72      21.3
Pmmm       5    12.93      23.6
Pmmm       5    12.93      23.6
P2/m      15    12.97      29.9
R-3       10    14.49      31.1
P-31c     20    14.49      32.4

The lowest of them:
Cmcm; a 3.082, b 11.377, c 7.255, α 90.0, β 90.0, γ 90.0
K 4c 0.000 0.252 0.250
Ir 4a 0.000 0.000 0.500
O 8f 0.000 0.395 0.550
O 4c 0.500 0.444 0.250
K has 8 O at 2.67–2.72 Å; Ir has 6 O at 1.92–1.98 Å.

The lowest states of the two searches for K3Ir2O6, in the potential:
group  atoms  Å³/atom  meV/atom
R-3       22    15.94       0.0
R-3       22    15.95       0.0
P-1       44    15.77       5.5
P-1       44    15.77       5.5
C2/m      22    15.78       5.7
C2/m      22    15.78       5.7
P-1       44    15.60       8.1
P-1       22    14.19      16.7
C2/m      11    14.18      16.8
P1        33    15.87      18.0
P1        33    15.87      18.0
P1        44    15.74      20.0

The lowest of them:
R-3; a 10.739, b 10.739, c 10.535, α 90.0, β 90.0, γ 120.0
K 18f 0.309 0.272 0.319
Ir 3b 0.000 0.000 0.500
Ir 3a 0.000 0.000 0.000
Ir 6c 0.000 0.000 0.244
O 18f 0.874 0.020 0.628
O 18f 0.460 0.639 0.545
K has 6 O at 2.60–2.84 Å; Ir has 6 O at 2.00 Å; Ir–Ir contacts of 2.57 Å.

The lowest states of the two searches for K2CrIrO4, in the potential:
group  atoms  Å³/atom  meV/atom
C2/m      24    12.26       0.0
P21/m     16    12.26       0.2
P-1       32    12.25       0.5
P-1       32    12.25       0.5
P2/m      24    12.28       0.7
C2/m      24    12.28       0.8
P-1       32    12.26       1.1
P-1       32    12.26       1.1
P2/m      32    12.27       1.2
P2/m      32    12.27       1.3
C2/m      32    12.26       1.4
P2/m      32    12.27       1.5

The lowest of them:
C2/m; a 11.677, b 9.381, c 5.438, α 90.0, β 98.9, γ 90.0
K 8j 0.247 0.667 0.755
K 4i 0.240 0.500 0.254
Cr 4h 0.000 0.159 0.500
Cr 2a 0.000 0.000 0.000
Ir 4g 0.000 0.326 0.000
Ir 2d 0.000 0.500 0.500
O 8j 0.087 0.843 0.856
O 4i 0.412 0.500 0.639
O 4i 0.083 0.500 0.864
O 8j 0.916 0.675 0.632
K has 6 O at 2.58–2.66 Å; Cr has 6 O at 2.01–2.07 Å; Ir has 6 O at 2.06–2.10 Å.

The lowest states of the two searches for K3CrIr2O6, in the potential:
group  atoms  Å³/atom  meV/atom
P21/m     24    12.41       0.0
P21/m     24    12.41       0.0
C2/m      24    12.41       0.2
C2/m      24    12.41       0.5
P21/m     24    12.40       0.5
P21/m     24    12.40       0.5
P-1       24    12.39       0.8
C2/m      12    12.40       1.2
C2/m      12    12.40       1.2
C2/m      24    12.40       1.8
C2/m      24    12.40       2.4
C2/m      12    12.40       2.6

The lowest of them:
P21/m; a 9.270, b 3.177, c 10.772, α 90.0, β 110.2, γ 90.0
K 2e 0.086 0.750 0.418
K 2e 0.262 0.250 0.254
K 2e 0.575 0.250 0.914
Cr 2e 0.077 0.250 0.921
Ir 2e 0.240 0.750 0.756
Ir 2e 0.587 0.750 0.415
O 2e 0.278 0.250 0.890
O 2e 0.207 0.250 0.624
O 2e 0.126 0.750 0.051
O 2e 0.031 0.750 0.792
O 2e 0.619 0.250 0.546
O 2e 0.554 0.250 0.283
K has 6 O at 2.59–2.67 Å; Cr has 6 O at 2.00–2.06 Å; Ir has 6 O at 2.08–2.10 Å.

The lowest states of the two searches for K2CrIr2O7, in the potential:
group  atoms  Å³/atom  meV/atom
C2/m      24    13.97       0.0
C2/m      24    13.92      10.6
P1        24    13.90      12.2
P1        24    13.90      12.2
P1        48    13.78      12.2
P-1       24    13.95      12.8
P-1       24    13.95      12.8
P-1       24    13.97      14.7
P-1       24    13.97      14.7
P1        24    13.93      15.0
P1        24    13.93      15.0
P1        24    14.05      15.1

The lowest of them:
C2/m; a 12.977, b 6.085, c 8.494, α 90.0, β 90.8, γ 90.0
K 4i 0.808 0.000 0.386
K 4i 0.716 0.000 0.837
Cr 4g 0.000 0.751 0.000
Ir 4i 0.949 0.000 0.706
Ir 4i 0.948 0.500 0.702
O 4i 0.589 0.500 0.070
O 8j 0.853 0.752 0.662
O 2c 0.000 0.000 0.500
O 8j 0.544 0.248 0.776
O 4i 0.588 0.000 0.074
O 2d 0.000 0.500 0.500
K has 6 or 7 O at 2.62–2.84 Å; Cr has 6 O at 1.99–2.01 Å; Ir has 6 O at 1.85–2.05 Å.
